# A search for the first reaction for S1: SrVPo3

Its self-consistent runs, the preliminary ones and those for corrections included. Energies and band edges depend on the program, functional, cutoff and k-points. VASP's pressures are less well converged than its energies
| Program | Functional | Cutoff (eV) | Cell | Å³/atom | k-points | Energy (eV) | Pressure (GPa) | Largest force (eV/Å) |
| --- | --- | --- | --- | --- | --- | --- | --- | --- |
| VASP | r2scan+rvv10 (spin) | 500 | Sr1Po1 | 40.395 | 8 | −81.87916 |  | 0.0000 |
| VASP | r2scan+rvv10 | 600 | Sr1Po1 | 39.592 | 8 | −81.88693 | 0.033 | 0.0000 |
| VASP | r2scan+rvv10 | 600 | Sr1Po1 | 39.592 | 16 | −81.90217 | −0.034 | 0.0000 |
| VASP | r2scan+rvv10 (spin) | 500 | V4Po8 | 28.628 | 4 | −536.86711 |  | 0.2379 |
| VASP | r2scan+rvv10 (spin) | 600 | V4Po8 | 28.554 | 4 | −536.98941 | 0.060 | 0.0219 |
| VASP | r2scan+rvv10 (spin) | 600 | V4Po8 | 28.554 | 15 | −536.99024 | 0.012 | 0.0282 |
| VASP | r2scan+rvv10 | 500 | V4Po8 | 28.554 | 6 | −530.36504 |  | 1.0156 |
| VASP | r2scan+rvv10 (spin) | 500 | V4Po8 | 28.554 | 6 | −536.88102 |  | 0.0296 |
| VASP | r2scan+rvv10 (spin) | 500 | V4Po8 | 28.554 | 14 | −536.61860 |  | 0.0142 |
| VASP | r2scan+rvv10 (spin) | 500 | V8Po16 | 28.554 | 9 | −1073.54054 |  | 0.1148 |
| VASP | r2scan+rvv10 (spin) | 600 | V4Po8 | 28.554 | 8 | −536.98923 | 0.012 | 0.0292 |
| VASP | r2scan+rvv10 (spin) | 500 | Sr2Po4 | 38.914 | 6 | −281.09069 |  | 0.0006 |
| VASP | r2scan+rvv10 | 600 | Sr2Po4 | 37.477 | 6 | −281.14522 | −0.000 | 0.0011 |
| VASP | r2scan+rvv10 | 600 | Sr2Po4 | 37.477 | 18 | −281.13115 | 0.014 | 0.0088 |
| VASP | r2scan+rvv10 (spin) | 500 | V3Po4 | 28.511 | 9 | −283.19973 |  | 0.9587 |
| VASP | r2scan+rvv10 (spin) | 600 | V3Po4 | 26.646 | 18 | −284.64786 | −0.030 | 0.0157 |
| VASP | r2scan+rvv10 (spin) | 600 | V3Po4 | 26.617 | 18 | −284.64780 | 0.006 | 0.0231 |
| VASP | r2scan+rvv10 | 500 | V3Po4 | 26.617 | 40 | −281.24359 |  | 0.8773 |
| VASP | r2scan+rvv10 (spin) | 500 | V3Po4 | 26.617 | 40 | −284.56317 |  | 0.0350 |
| VASP | r2scan+rvv10 (spin) | 500 | V3Po4 | 26.617 | 40 | −284.45418 |  | 0.1700 |
| VASP | r2scan+rvv10 (spin) | 500 | V3Po4 | 26.617 | 40 | −284.36037 |  | 0.3072 |
| VASP | r2scan+rvv10 (spin) | 500 | V6Po8 | 26.617 | 38 | −568.94506 |  | 0.1247 |
| VASP | r2scan+rvv10 (spin) | 500 | V3Po4 | 26.617 | 43 | −284.56365 |  | 0.0308 |
| VASP | r2scan+rvv10 (spin) | 500 | V6Po8 | 26.617 | 31 | −568.95867 |  | 0.1544 |
| VASP | r2scan+rvv10 (spin) | 500 | V3Po4 | 26.617 | 61 | −284.56230 |  | 0.0282 |
| VASP | r2scan+rvv10 (spin) | 500 | V6Po8 | 26.617 | 38 | −568.94620 |  | 0.1420 |
| VASP | r2scan+rvv10 (spin) | 500 | V3Po4 | 26.617 | 43 | −284.56114 |  | 0.0392 |
| VASP | r2scan+rvv10 (spin) | 500 | V6Po8 | 26.617 | 38 | −568.86718 |  | 0.2037 |
| VASP | r2scan+rvv10 (spin) | 600 | V3Po4 | 26.617 | 72 | −284.62856 | 0.058 | 0.0271 |
| VASP | r2scan+rvv10 (spin) | 500 | V3Po4 | 28.511 | 40 | −283.21820 |  | 0.9643 |
| VASP | r2scan+rvv10 (spin) | 500 | V3Po4 | 28.511 | 40 | −283.08979 |  | 1.0541 |
| VASP | r2scan+rvv10 (spin) | 500 | V6Po8 | 28.511 | 38 | −566.26378 |  | 1.0955 |
| VASP | r2scan+rvv10 (spin) | 500 | V3Po4 | 28.511 | 43 | −283.21058 |  | 0.9642 |
| VASP | r2scan+rvv10 (spin) | 500 | Po3 | 38.978 | 9 | −176.42415 |  | 0.1847 |
| VASP | r2scan+rvv10 | 600 | Po3 | 37.831 | 9 | −176.47221 | −0.032 | 0.0028 |
| VASP | r2scan+rvv10 | 600 | Po3 | 37.831 | 31 | −176.51426 | −0.193 | 0.0213 |
| VASP | r2scan+rvv10 (spin) | 500 | V4Po4 | 25.839 | 10 | −299.48182 |  | 0.2220 |
| VASP | r2scan+rvv10 (spin) | 600 | V4Po4 | 25.653 | 16 | −300.32328 | −0.036 | 0.0085 |
| VASP | r2scan+rvv10 (spin) | 600 | V4Po4 | 25.686 | 10 | −300.28099 | −0.003 | 0.0152 |
| VASP | r2scan+rvv10 (spin) | 600 | V4Po4 | 25.686 | 30 | −300.33574 | −0.078 | 0.0232 |
| VASP | r2scan+rvv10 | 500 | V4Po4 | 25.686 | 16 | −293.57395 |  | 0.0125 |
| VASP | r2scan+rvv10 (spin) | 500 | V4Po4 | 25.686 | 16 | −300.24510 |  | 0.0209 |
| VASP | r2scan+rvv10 (spin) | 500 | V4Po4 | 25.686 | 16 | −300.61330 |  | 0.0490 |
| VASP | r2scan+rvv10 (spin) | 500 | V4Po4 | 25.686 | 16 | −300.20946 |  | 0.0218 |
| VASP | r2scan+rvv10 (spin) | 500 | V4Po4 | 25.686 | 16 | −300.62070 |  | 0.0233 |
| VASP | r2scan+rvv10 (spin) | 500 | V8Po8 | 25.686 | 10 | −601.22456 |  | 0.0853 |
| VASP | r2scan+rvv10 (spin) | 500 | V4Po4 | 25.686 | 16 | −300.24394 |  | 0.0237 |
| VASP | r2scan+rvv10 (spin) | 500 | V8Po8 | 25.686 | 14 | −600.84614 |  | 0.3314 |
| VASP | r2scan+rvv10 (spin) | 500 | V4Po4 | 25.686 | 16 | −300.24357 |  | 0.0215 |
| VASP | r2scan+rvv10 (spin) | 500 | V8Po8 | 25.686 | 10 | −601.26138 |  | 0.1320 |
| VASP | r2scan+rvv10 (spin) | 500 | V8Po8 | 25.686 | 12 | −600.87977 |  | 0.3490 |
| VASP | r2scan+rvv10 (spin) | 500 | V4Po4 | 25.686 | 18 | −300.24545 |  | 0.0226 |
| VASP | r2scan+rvv10 (spin) | 600 | V4Po4 | 24.927 | 10 | −300.81699 | −0.015 | 0.0163 |
| VASP | r2scan+rvv10 (spin) | 600 | V4Po4 | 24.908 | 10 | −300.81683 | 0.021 | 0.0197 |
| VASP | r2scan+rvv10 (spin) | 600 | V8Po8 | 25.010 | 6 | −601.56287 | 0.000 | 0.0188 |
| VASP | r2scan+rvv10 (spin) | 600 | V4Po4 | 24.908 | 28 | −300.87982 | −0.046 | 0.0209 |
| VASP | r2scan+rvv10 (spin) | 500 | V4Po4 | 25.839 | 35 | −299.52265 |  | 0.2075 |
| VASP | r2scan+rvv10 (spin) | 500 | V4Po4 | 25.839 | 35 | −299.88333 |  | 0.2944 |
| VASP | r2scan+rvv10 (spin) | 500 | V4Po4 | 25.839 | 35 | −299.75794 |  | 0.2299 |
| VASP | r2scan+rvv10 (spin) | 500 | V4Po4 | 24.908 | 30 | −300.02662 |  | 0.0232 |
| VASP | r2scan+rvv10 (spin) | 500 | V4Po4 | 24.908 | 30 | −300.62161 |  | 0.0825 |
| VASP | r2scan+rvv10 (spin) | 500 | V4Po4 | 24.908 | 30 | −299.90205 |  | 0.0708 |
| VASP | r2scan+rvv10 (spin) | 500 | V4Po4 | 24.908 | 30 | −300.80373 |  | 0.0256 |
| VASP | r2scan+rvv10 (spin) | 500 | V8Po8 | 24.908 | 26 | −601.20390 |  | 0.1032 |
| VASP | r2scan+rvv10 (spin) | 500 | V4Po4 | 24.908 | 36 | −300.02218 |  | 0.0229 |
| VASP | r2scan+rvv10 (spin) | 500 | V8Po8 | 24.908 | 18 | −600.87418 |  | 0.6020 |
| VASP | r2scan+rvv10 (spin) | 500 | Si10O16 | 19.037 | 7 | −242.55733 |  | 0.3786 |
| VASP | r2scan+rvv10 | 600 | Si10O16 | 17.386 | 6 | −242.94492 | 0.228 | 0.4389 |
| VASP | r2scan+rvv10 | 600 | Si10O16 | 17.167 | 7 | −242.96251 | −0.011 | 0.0384 |
| VASP | r2scan+rvv10 | 600 | Si10O16 | 17.167 | 26 | −242.96271 | −0.006 | 0.0382 |
| VASP | r2scan+rvv10 (spin) | 500 | Si12O26 | 24.976 | 4 | −353.94019 |  | 2.5350 |
| VASP | r2scan+rvv10 (spin) | 600 | Si12O26 | 21.123 | 4 | −354.52082 | −0.051 | 0.0258 |
| VASP | r2scan+rvv10 (spin) | 600 | Si12O26 | 21.031 | 4 | −354.52007 | 0.009 | 0.0112 |
| VASP | r2scan+rvv10 | 500 | Si12O26 | 21.031 | 4 | −350.93060 |  | 1.7650 |
| VASP | r2scan+rvv10 (spin) | 500 | Si12O26 | 21.031 | 4 | −354.54753 |  | 0.0135 |
| VASP | r2scan+rvv10 (spin) | 500 | Si12O26 | 21.031 | 4 | −354.54290 |  | 0.0236 |
| VASP | r2scan+rvv10 (spin) | 500 | Si12O26 | 21.031 | 4 | −354.54368 |  | 0.0177 |
| VASP | r2scan+rvv10 (spin) | 500 | Si12O26 | 21.031 | 4 | −354.54507 |  | 0.0154 |
| VASP | r2scan+rvv10 (spin) | 600 | Si12O26 | 21.031 | 13 | −354.52014 | −0.005 | 0.0112 |
| VASP | r2scan+rvv10 (spin) | 500 | Si12O26 | 24.976 | 7 | −353.94153 |  | 2.5228 |
| VASP | r2scan+rvv10 (spin) | 500 | Si12O26 | 24.976 | 7 | −353.94156 |  | 2.5224 |
| VASP | r2scan+rvv10 (spin) | 500 | Si12O26 | 24.976 | 7 | −353.94225 |  | 2.5099 |
| VASP | r2scan+rvv10 (spin) | 500 | Si12O26 | 24.976 | 7 | −353.94170 |  | 2.5090 |
| VASP | r2scan+rvv10 (spin) | 600 | Si12O26 | 21.084 | 4 | −354.51614 | −0.041 | 0.0300 |
| VASP | r2scan+rvv10 (spin) | 600 | Si12O26 | 21.037 | 4 | −354.51543 | 0.009 | 0.0083 |
| VASP | r2scan+rvv10 (spin) | 500 | Si3O6 | 12.652 | 13 | −88.07432 |  | 0.0494 |
| VASP | r2scan+rvv10 | 600 | Si3O6 | 12.206 | 7 | −88.09408 | −0.076 | 0.0245 |
| VASP | r2scan+rvv10 | 600 | Si3O6 | 12.206 | 27 | −88.09413 | −0.070 | 0.0245 |
| VASP | r2scan+rvv10 (spin) | 500 | Si3O6 | 12.651 | 13 | −88.07486 |  | 0.0478 |
| VASP | r2scan+rvv10 | 600 | Si3O6 | 12.202 | 7 | −88.09402 | −0.085 | 0.0251 |
| VASP | r2scan+rvv10 | 600 | Si3O6 | 12.202 | 27 | −88.09407 | −0.088 | 0.0248 |
| VASP | r2scan+rvv10 (spin) | 500 | Si6O12 | 12.727 | 9 | −176.09849 |  | 0.1143 |
| VASP | r2scan+rvv10 | 600 | Si6O12 | 12.127 | 9 | −176.16786 | 0.059 | 0.0090 |
| VASP | r2scan+rvv10 | 600 | Si6O12 | 12.127 | 35 | −176.16774 | 0.035 | 0.0101 |
| VASP | r2scan+rvv10 (spin) | 500 | V3Si6 | 12.542 | 8 | −103.94631 |  | 0.0485 |
| VASP | r2scan+rvv10 (spin) | 600 | V3Si6 | 12.434 | 15 | −103.99419 | 0.042 | 0.0078 |
| VASP | r2scan+rvv10 (spin) | 600 | V3Si6 | 12.434 | 15 | −103.99420 | 0.042 | 0.0078 |
| VASP | r2scan+rvv10 (spin) | 500 | V3Si6 | 12.434 | 24 | −103.95384 |  | 0.0046 |
| VASP | r2scan+rvv10 | 500 | V3Si6 | 12.434 | 24 | −103.95336 |  | 0.0109 |
| VASP | r2scan+rvv10 (spin) | 600 | V3Si6 | 12.434 | 48 | −103.99781 | 0.225 | 0.0313 |
| VASP | r2scan+rvv10 (spin) | 500 | V3Si6 | 12.434 | 24 | −103.95408 |  | 0.0014 |
| VASP | r2scan+rvv10 (spin) | 500 | V3Si6 | 12.434 | 24 | −103.95402 |  | 0.0024 |
| VASP | r2scan+rvv10 (spin) | 500 | V3Si6 | 12.434 | 48 | −103.95378 |  | 0.0055 |
| VASP | r2scan+rvv10 (spin) | 500 | V6Si12 | 12.434 | 16 | −207.88431 |  | 0.0035 |
| VASP | r2scan+rvv10 (spin) | 500 | V3Si6 | 12.434 | 32 | −103.94789 |  | 0.0305 |
| VASP | r2scan+rvv10 (spin) | 600 | V3Si6 | 12.434 | 48 | −103.99779 | 0.143 | 0.0312 |
| VASP | r2scan+rvv10 (spin) | 500 | Sr2V2Si4O12 | 11.814 | 10 | −235.51295 |  | 0.1490 |
| VASP | r2scan+rvv10 (spin) | 600 | Sr2V2Si4O12 | 11.708 | 6 | −235.55815 | −0.022 | 0.0232 |
| VASP | r2scan+rvv10 | 500 | Sr2V2Si4O12 | 11.708 | 10 | −230.94037 |  | 1.8564 |
| VASP | r2scan+rvv10 (spin) | 500 | Sr2V2Si4O12 | 11.708 | 10 | −235.52891 |  | 0.0225 |
| VASP | r2scan+rvv10 (spin) | 500 | Sr2V2Si4O12 | 11.708 | 10 | −235.61002 |  | 0.3084 |
| VASP | r2scan+rvv10 (spin) | 500 | Sr4V4Si8O24 | 11.708 | 7 | −471.05454 |  | 0.0223 |
| VASP | r2scan+rvv10 (spin) | 500 | Sr4V4Si8O24 | 11.708 | 7 | −471.21776 |  | 0.3051 |
| VASP | r2scan+rvv10 (spin) | 600 | Sr2V2Si4O12 | 11.675 | 6 | −235.66339 | 0.012 | 0.0087 |
| VASP | r2scan+rvv10 (spin) | 500 | Sr6Si6O18 | 14.964 | 6 | −372.47990 |  | 0.1461 |
| VASP | r2scan+rvv10 | 600 | Sr6Si6O18 | 14.727 | 6 | −372.52200 | −0.017 | 0.0050 |
| VASP | r2scan+rvv10 | 600 | Sr6Si6O18 | 14.727 | 20 | −372.52221 | −0.023 | 0.0053 |
| VASP | r2scan+rvv10 (spin) | 500 | V2Si2Po6 | 31.025 | 4 | −402.68461 |  | 0.7013 |
| VASP | r2scan+rvv10 (spin) | 600 | V2Si2Po6 | 30.221 | 5 | −402.90852 | 0.070 | 0.0294 |
| VASP | r2scan+rvv10 | 500 | V2Si2Po6 | 30.221 | 18 | −400.64438 |  | 0.4092 |
| VASP | r2scan+rvv10 (spin) | 500 | V2Si2Po6 | 30.221 | 18 | −402.85594 |  | 0.0290 |
| VASP | r2scan+rvv10 (spin) | 500 | V2Si2Po6 | 30.221 | 18 | −402.80132 |  | 0.1362 |
| VASP | r2scan+rvv10 (spin) | 500 | V4Si4Po12 | 30.221 | 9 | −805.67025 |  | 0.0957 |
| VASP | r2scan+rvv10 (spin) | 600 | V2Si2Po6 | 30.221 | 35 | −402.91698 | 0.058 | 0.0250 |
| VASP | r2scan+rvv10 (spin) | 500 | V10Si6 | 12.824 | 8 | −220.23208 |  | 0.0349 |
| VASP | r2scan+rvv10 | 600 | V10Si6 | 12.766 | 9 | −220.35383 | 0.047 | 0.0123 |
| VASP | r2scan+rvv10 (spin) | 500 | V10Si6 | 12.766 | 26 | −220.23744 |  | 0.0529 |
| VASP | r2scan+rvv10 | 500 | V10Si6 | 12.766 | 26 | −220.23744 |  | 0.0533 |
| VASP | r2scan+rvv10 (spin) | 500 | V10Si6 | 12.766 | 26 | −220.23737 |  | 0.0525 |
| VASP | r2scan+rvv10 (spin) | 500 | V10Si6 | 12.766 | 26 | −220.23744 |  | 0.0537 |
| VASP | r2scan+rvv10 | 600 | V10Si6 | 12.766 | 42 | −220.38800 | 0.035 | 0.0556 |
| VASP | r2scan+rvv10 (spin) | 500 | Po2O2V2 | 20.877 | 10 | −169.35754 |  | 1.3415 |
| VASP | r2scan+rvv10 (spin) | 600 | Po2O2V2 | 18.901 | 16 | −169.61802 | −0.148 | 0.0332 |
| VASP | r2scan+rvv10 (spin) | 600 | Po2O2V2 | 19.123 | 18 | −169.56179 | 0.028 | 0.0129 |
| VASP | r2scan+rvv10 | 500 | Po2O2V2 | 19.123 | 30 | −167.99714 |  | 1.0652 |
| VASP | r2scan+rvv10 (spin) | 500 | Po2O2V2 | 19.123 | 30 | −169.50262 |  | 0.0168 |
| VASP | r2scan+rvv10 (spin) | 500 | Po2O2V2 | 19.123 | 30 | −169.44006 |  | 0.0615 |
| VASP | r2scan+rvv10 (spin) | 500 | Po4O4V4 | 19.123 | 20 | −338.98975 |  | 0.0332 |
| VASP | r2scan+rvv10 (spin) | 500 | Po4O4V4 | 19.123 | 27 | −338.95235 |  | 0.1183 |
| VASP | r2scan+rvv10 (spin) | 500 | Po2O2V2 | 19.123 | 33 | −169.50520 |  | 0.0455 |
| VASP | r2scan+rvv10 (spin) | 500 | Po4O4V4 | 19.123 | 46 | −338.96019 |  | 0.0771 |
| VASP | r2scan+rvv10 (spin) | 500 | Po2O2V2 | 19.123 | 40 | −169.50993 |  | 0.0437 |
| VASP | r2scan+rvv10 (spin) | 600 | Po2O2V2 | 19.123 | 50 | −169.55058 | −0.000 | 0.0700 |
